# A search for the first reaction for F2-2: YbUCr2Se6

Its self-consistent runs, the preliminary ones and those for corrections included. Energies and band edges depend on the program, functional, cutoff and k-points. VASP's pressures are less well converged than its energies
| Program | Functional | Cutoff (eV) | Cell | Å³/atom | k-points | Energy (eV) | Pressure (GPa) | Largest force (eV/Å) |
| --- | --- | --- | --- | --- | --- | --- | --- | --- |
| VASP | r2scan+rvv10 (spin) | 500 | Cr4Se6 | 20.448 | 5 | −159.15712 |  | 0.0260 |
| VASP | r2scan+rvv10 (spin) | 600 | Cr4Se6 | 20.152 | 10 | −159.24291 | 0.026 | 0.0218 |
| VASP | r2scan+rvv10 | 500 | Cr4Se6 | 20.152 | 23 | −151.34299 |  | 0.2298 |
| VASP | r2scan+rvv10 (spin) | 500 | Cr4Se6 | 20.152 | 23 | −159.18014 |  | 0.0368 |
| VASP | r2scan+rvv10 (spin) | 500 | Cr4Se6 | 20.152 | 23 | −159.08318 |  | 0.4838 |
| VASP | r2scan+rvv10 (spin) | 500 | Cr4Se6 | 20.152 | 23 | −159.10933 |  | 0.0883 |
| VASP | r2scan+rvv10 (spin) | 500 | Cr4Se6 | 20.152 | 23 | −159.09112 |  | 0.4607 |
| VASP | r2scan+rvv10 (spin) | 500 | Cr8Se12 | 20.152 | 36 | −318.13685 |  | 0.1858 |
| VASP | r2scan+rvv10 (spin) | 500 | Cr4Se6 | 20.152 | 24 | −159.17714 |  | 0.0370 |
| VASP | r2scan+rvv10 (spin) | 500 | Cr8Se12 | 20.152 | 36 | −318.04771 |  | 0.1329 |
| VASP | r2scan+rvv10 (spin) | 600 | Cr4Se6 | 20.152 | 43 | −159.24755 | 0.060 | 0.0257 |
| VASP | r2scan+rvv10 (spin) | 500 | Yb3Se4 | 27.152 | 12 | −175.20231 |  | 0.0594 |
| VASP | r2scan+rvv10 (spin) | 600 | Yb3Se4 | 26.751 | 19 | −175.27161 | −0.081 | 0.0187 |
| VASP | r2scan+rvv10 | 500 | Yb3Se4 | 26.751 | 42 | −174.81284 |  | 0.1066 |
| VASP | r2scan+rvv10 (spin) | 500 | Yb3Se4 | 26.751 | 42 | −175.20474 |  | 0.0196 |
| VASP | r2scan+rvv10 (spin) | 500 | Yb3Se4 | 26.751 | 42 | −175.19433 |  | 0.0412 |
| VASP | r2scan+rvv10 (spin) | 500 | Yb3Se4 | 26.751 | 42 | −175.19551 |  | 0.0800 |
| VASP | r2scan+rvv10 (spin) | 500 | Yb6Se8 | 26.751 | 36 | −350.39782 |  | 0.0248 |
| VASP | r2scan+rvv10 (spin) | 500 | Yb6Se8 | 26.751 | 21 | −350.38234 |  | 0.1099 |
| VASP | r2scan+rvv10 (spin) | 500 | Yb6Se8 | 26.751 | 21 | −350.38578 |  | 0.0526 |
| VASP | r2scan+rvv10 (spin) | 600 | Yb3Se4 | 26.751 | 80 | −175.27082 | 0.611 | 0.0190 |
| VASP | r2scan+rvv10 (spin) | 500 | U2Cr2Se6 | 22.443 | 11 | −290.08552 |  | 0.0597 |
| VASP | r2scan+rvv10 (spin) | 600 | U2Cr2Se6 | 21.978 | 15 | −289.79633 | 0.001 | 0.0112 |
| VASP | r2scan+rvv10 (spin) | 500 | U2Cr2Se6 | 21.978 | 28 | −290.00997 |  | 0.2441 |
| VASP | r2scan+rvv10 (spin) | 500 | U2Cr2Se6 | 21.978 | 28 | −290.21746 |  | 0.0943 |
| VASP | r2scan+rvv10 (spin) | 500 | U4Cr4Se12 | 21.978 | 28 | −579.79492 |  | 0.1673 |
| VASP | r2scan+rvv10 (spin) | 500 | U2Cr2Se6 | 21.978 | 34 | −290.21905 |  | 0.0920 |
| VASP | r2scan+rvv10 (spin) | 500 | U2Cr2Se6 | 21.978 | 28 | −289.89460 |  | 0.3716 |
| VASP | r2scan+rvv10 (spin) | 500 | U4Cr4Se12 | 21.978 | 28 | −579.88912 |  | 0.2304 |
| VASP | r2scan+rvv10 (spin) | 500 | U4Cr4Se12 | 21.978 | 18 | −580.02547 |  | 0.2422 |
| VASP | r2scan+rvv10 (spin) | 500 | U4Cr4Se12 | 21.978 | 18 | −579.84524 |  | 0.3871 |
| VASP | r2scan+rvv10 (spin) | 600 | U2Cr2Se6 | 21.978 | 52 | −289.79327 | 0.114 | 0.0056 |
| VASP | r2scan+rvv10 (spin) | 500 | Yb4U2Se8 | 23.997 | 6 | −439.23931 |  | 0.1601 |
| VASP | r2scan+rvv10 (spin) | 600 | Yb4U2Se8 | 23.778 | 6 | −439.37738 | 0.022 | 0.0132 |
| VASP | r2scan+rvv10 | 500 | Yb4U2Se8 | 23.778 | 13 | −436.22462 |  | 0.1936 |
| VASP | r2scan+rvv10 (spin) | 500 | Yb4U2Se8 | 23.778 | 13 | −439.26689 |  | 0.0139 |
| VASP | r2scan+rvv10 (spin) | 500 | Yb4U2Se8 | 23.778 | 13 | −439.21433 |  | 0.0039 |
| VASP | r2scan+rvv10 (spin) | 500 | Yb4U2Se8 | 23.774 | 8 | −439.32747 |  | 0.2358 |
| VASP | r2scan+rvv10 (spin) | 500 | Yb4U2Se8 | 23.778 | 6 | −439.26205 |  | 0.0155 |
| VASP | r2scan+rvv10 (spin) | 500 | Yb4U2Se8 | 23.774 | 8 | −439.35397 |  | 0.2091 |
| VASP | r2scan+rvv10 (spin) | 600 | Yb4U2Se8 | 23.774 | 42 | −439.47304 | 0.320 | 0.2055 |
| VASP | r2scan+rvv10 (spin) | 500 | Yb4U2Se8 | 23.774 | 20 | −439.35818 |  | 0.2094 |
| VASP | r2scan+rvv10 (spin) | 500 | Yb4U2Se8 | 23.774 | 20 | −439.30425 |  | 0.2255 |
| VASP | r2scan+rvv10 (spin) | 500 | Yb8U4Se16 | 23.774 | 34 | −878.57755 |  | 0.2478 |
| VASP | r2scan+rvv10 (spin) | 500 | Yb4U2Se8 | 23.774 | 31 | −439.35905 |  | 0.2099 |
| VASP | r2scan+rvv10 (spin) | 500 | Cr1U1Se4 | 28.397 | 13 | −159.17923 |  | 0.0645 |
| VASP | r2scan+rvv10 (spin) | 600 | Cr1U1Se4 | 25.383 | 20 | −159.32195 | 0.045 | 0.0048 |
| VASP | r2scan+rvv10 (spin) | 600 | Cr1U1Se4 | 25.432 | 13 | −159.32341 | 0.002 | 0.0032 |
| VASP | r2scan+rvv10 (spin) | 600 | Cr1U1Se4 | 25.432 | 46 | −159.32462 | 0.040 | 0.0090 |
| VASP | r2scan+rvv10 | 500 | Cr1U1Se4 | 25.432 | 20 | −156.80502 |  | 0.4344 |
| VASP | r2scan+rvv10 (spin) | 500 | Cr1U1Se4 | 25.432 | 20 | −159.30267 |  | 0.0098 |
| VASP | r2scan+rvv10 (spin) | 500 | Cr1U1Se4 | 25.432 | 20 | −159.19394 |  | 0.1982 |
| VASP | r2scan+rvv10 (spin) | 500 | Cr2U2Se8 | 25.432 | 13 | −318.84604 |  | 0.1709 |
| VASP | r2scan+rvv10 (spin) | 500 | Cr1U1Se4 | 25.432 | 25 | −159.30288 |  | 0.0094 |
| VASP | r2scan+rvv10 (spin) | 500 | Cr2U2Se8 | 25.432 | 20 | −318.82327 |  | 0.0927 |
| VASP | r2scan+rvv10 (spin) | 500 | Cr1U1Se4 | 25.432 | 25 | −159.30286 |  | 0.0097 |
| VASP | r2scan+rvv10 (spin) | 500 | Cr2U2Se8 | 25.432 | 14 | −318.82022 |  | 0.0950 |
| VASP | r2scan+rvv10 (spin) | 500 | Cr2U2Se8 | 25.432 | 14 | −318.83543 |  | 0.1750 |
| VASP | r2scan+rvv10 (spin) | 600 | Cr2U2Se8 | 25.620 | 8 | −318.90151 | 0.029 | 0.0265 |
| VASP | r2scan+rvv10 (spin) | 600 | Cr2U2Se8 | 25.620 | 23 | −318.90380 | 0.059 | 0.0270 |
| VASP | r2scan+rvv10 (spin) | 500 | Cr1U1Se4 | 28.397 | 46 | −159.41663 |  | 0.0765 |
| VASP | r2scan+rvv10 (spin) | 500 | Cr1U1Se4 | 28.397 | 46 | −159.07924 |  | 0.1372 |
| VASP | r2scan+rvv10 (spin) | 500 | Cr2U2Se8 | 28.397 | 37 | −318.63712 |  | 0.1176 |
| VASP | r2scan+rvv10 (spin) | 500 | Cr1U1Se4 | 28.397 | 50 | −159.18028 |  | 0.0634 |
